# The vibrations under pressure: TiRe6Si2O18, polymorph S1 (part 1 of 2)

The nominal charges in TiRe6Si2O18 are Ti +4, Re +4, Si +4 and O -2.

The modes are from r²SCAN+rVV10, in our DFT code. The log of the vibrations tells of the occupations.

Pressure shortens bonds and usually raises their frequencies, and a mode that falls instead may point to a coming distortion. The elastic constants and the atoms' shifts under strain, from strained cells, gave the cell and the atoms for a small pressure of each sign. Each of those cells then had its force constants calculated as the relaxed one had, by displacements of 0.015 Å in r²SCAN+rVV10, in our DFT code.

The relaxed cell was strained in each of the six ways, in both senses, with the atoms held at their fractional places. The stress in GPa, positive in tension, and the forces in eV/Å are from r²SCAN+rVV10 on a mesh of 10×10×3 k-points. Shears are engineering strains, and tensors are listed as xx, yy, zz, yz, xz and xy. Our DFT code returned:

```
strain xx +1%
stress 5.8771 1.6816 2.4727 0.0000 0.7973 0.0000
O1 0.09462 0.00698 0.10012
O2 0.04560 -0.01299 0.08974
O3 0.07767 0.00000 0.01747
O4 -0.05022 -0.01191 -0.08496
O5 -0.04560 -0.01299 -0.08974
O6 -0.09462 -0.00698 -0.10012
O7 0.04560 0.01299 0.08974
O8 0.05022 0.01191 0.08496
O9 -0.06346 0.00000 -0.00040
O10 -0.07767 0.00000 -0.01747
O11 -0.08278 0.00000 -0.01788
O12 0.05022 -0.01191 0.08496
O13 0.09462 -0.00698 0.10012
O14 0.08278 0.00000 0.01788
O15 0.06346 0.00000 0.00040
O16 -0.05022 0.01191 -0.08496
O17 -0.09462 0.00698 -0.10012
O18 -0.04560 0.01299 -0.08974
Si1 0.00346 0.00000 -0.00511
Si2 -0.00346 0.00000 0.00511
Ti1 0.00000 0.00000 0.00000
Re1 0.00000 -0.05902 0.00000
Re2 0.01247 -0.05718 0.00678
Re3 -0.01247 -0.05718 -0.00678
Re4 0.01247 0.05718 0.00678
Re5 0.00000 0.05902 0.00000
Re6 -0.01247 0.05718 -0.00678

strain xx -1%
stress -6.3000 -1.8075 -2.6487 0.0000 -0.8753 0.0000
O1 -0.10443 -0.00610 -0.10656
O2 -0.05168 0.00750 -0.09738
O3 -0.09013 0.00000 -0.00999
O4 0.05880 0.01022 0.09327
O5 0.05168 0.00750 0.09738
O6 0.10443 0.00610 0.10656
O7 -0.05168 -0.00750 -0.09738
O8 -0.05880 -0.01022 -0.09327
O9 0.07242 0.00000 -0.00963
O10 0.09013 0.00000 0.00999
O11 0.09970 0.00000 0.00963
O12 -0.05880 0.01022 -0.09327
O13 -0.10443 0.00610 -0.10656
O14 -0.09970 0.00000 -0.00963
O15 -0.07242 0.00000 0.00963
O16 0.05880 -0.01022 0.09327
O17 0.10443 -0.00610 0.10656
O18 0.05168 -0.00750 0.09738
Si1 -0.00343 0.00000 0.00517
Si2 0.00343 0.00000 -0.00517
Ti1 0.00000 0.00000 0.00000
Re1 0.00000 0.05285 0.00000
Re2 -0.01215 0.05096 -0.00090
Re3 0.01215 0.05096 0.00090
Re4 -0.01215 -0.05096 -0.00090
Re5 0.00000 -0.05285 0.00000
Re6 0.01215 -0.05096 0.00090

strain yy +1%
stress 1.6892 5.8700 2.4722 0.0000 -0.8053 0.0000
O1 -0.08144 0.01768 0.03172
O2 -0.05219 0.02151 0.03976
O3 -0.07481 0.00000 0.11154
O4 0.05429 0.01581 -0.03789
O5 0.05219 0.02151 -0.03976
O6 0.08144 -0.01768 -0.03172
O7 -0.05219 -0.02151 0.03976
O8 -0.05429 -0.01581 0.03789
O9 0.09406 0.00000 -0.13715
O10 0.07481 0.00000 -0.11154
O11 0.07471 0.00000 -0.11778
O12 -0.05429 0.01581 0.03789
O13 -0.08144 -0.01768 0.03172
O14 -0.07471 0.00000 0.11778
O15 -0.09406 0.00000 0.13715
O16 0.05429 -0.01581 -0.03789
O17 0.08144 0.01768 -0.03172
O18 0.05219 -0.02151 -0.03976
Si1 -0.00341 0.00000 -0.00512
Si2 0.00341 0.00000 0.00512
Ti1 0.00000 0.00000 0.00000
Re1 0.00000 0.06502 0.00000
Re2 -0.01218 0.06326 0.00678
Re3 0.01218 0.06326 -0.00678
Re4 -0.01218 -0.06326 0.00678
Re5 0.00000 -0.06502 0.00000
Re6 0.01218 -0.06326 -0.00678

strain yy -1%
stress -1.7985 -6.3096 -2.6481 0.0000 0.8670 0.0000
O1 0.08896 -0.01879 -0.03111
O2 0.06163 -0.02772 -0.04107
O3 0.07928 0.00000 -0.11662
O4 -0.06150 -0.01815 0.03993
O5 -0.06163 -0.02772 0.04107
O6 -0.08896 0.01879 0.03111
O7 0.06163 0.02772 -0.04107
O8 0.06150 0.01815 -0.03993
O9 -0.09896 0.00000 0.14121
O10 -0.07928 0.00000 0.11662
O11 -0.07454 0.00000 0.12220
O12 0.06150 -0.01815 -0.03993
O13 0.08896 0.01879 -0.03111
O14 0.07454 0.00000 -0.12220
O15 0.09896 0.00000 -0.14121
O16 -0.06150 0.01815 0.03993
O17 -0.08896 -0.01879 0.03111
O18 -0.06163 0.02772 0.04107
Si1 0.00348 0.00000 0.00517
Si2 -0.00348 0.00000 -0.00517
Ti1 0.00000 0.00000 0.00000
Re1 0.00000 -0.04630 0.00000
Re2 0.01245 -0.04430 -0.00090
Re3 -0.01245 -0.04430 0.00090
Re4 0.01245 0.04430 -0.00090
Re5 0.00000 0.04630 0.00000
Re6 -0.01245 0.04430 0.00090

strain zz +1%
stress 2.4530 2.4530 5.5338 0.0000 0.0000 0.0000
O1 0.02188 0.03790 0.15280
O2 0.04005 -0.06937 0.09658
O3 -0.07241 0.00000 0.10845
O4 -0.03621 -0.06271 -0.10845
O5 -0.04005 -0.06937 -0.09658
O6 -0.02188 -0.03790 -0.15280
O7 0.04005 0.06937 0.09658
O8 0.03621 0.06271 0.10845
O9 0.04376 0.00000 -0.15280
O10 0.07241 0.00000 -0.10845
O11 0.08010 0.00000 -0.09658
O12 0.03621 -0.06271 0.10845
O13 0.02188 -0.03790 0.15280
O14 -0.08010 0.00000 0.09658
O15 -0.04376 0.00000 0.15280
O16 -0.03621 0.06271 -0.10845
O17 -0.02188 0.03790 -0.15280
O18 -0.04005 0.06937 -0.09658
Si1 0.00000 0.00000 -0.00402
Si2 0.00000 0.00000 0.00402
Ti1 0.00000 0.00000 0.00000
Re1 0.00000 0.00000 0.00000
Re2 0.00000 0.00000 0.03964
Re3 0.00000 0.00000 -0.03964
Re4 0.00000 0.00000 0.03964
Re5 0.00000 0.00000 0.00000
Re6 0.00000 0.00000 -0.03964

strain zz -1%
stress -2.6678 -2.6678 -5.7120 0.0000 0.0000 0.0000
O1 -0.02244 -0.03887 -0.15524
O2 -0.03906 0.06765 -0.09568
O3 0.07437 0.00000 -0.10961
O4 0.03718 0.06441 0.10961
O5 0.03906 0.06765 0.09568
O6 0.02244 0.03887 0.15524
O7 -0.03906 -0.06765 -0.09568
O8 -0.03718 -0.06441 -0.10961
O9 -0.04488 0.00000 0.15524
O10 -0.07437 0.00000 0.10961
O11 -0.07811 0.00000 0.09568
O12 -0.03718 0.06441 -0.10961
O13 -0.02244 0.03887 -0.15524
O14 0.07811 0.00000 -0.09568
O15 0.04488 0.00000 -0.15524
O16 0.03718 -0.06441 0.10961
O17 0.02244 -0.03887 0.15524
O18 0.03906 -0.06765 0.09568
Si1 0.00000 0.00000 0.00434
Si2 0.00000 0.00000 -0.00434
Ti1 0.00000 0.00000 0.00000
Re1 0.00000 0.00000 0.00000
Re2 0.00000 0.00000 -0.03751
Re3 0.00000 0.00000 0.03751
Re4 0.00000 0.00000 -0.03751
Re5 0.00000 0.00000 0.00000
Re6 0.00000 0.00000 0.03751

strain yz +2%
stress -0.1067 -0.2547 -0.2242 6.4484 0.0702 -1.6735
O1 -0.09040 0.14253 0.13698
O2 0.06362 0.14271 -0.12980
O3 0.01188 0.25170 -0.01499
O4 0.05140 -0.14639 -0.13292
O5 0.04838 -0.13671 -0.12876
O6 0.09040 -0.14253 -0.13698
O7 -0.04838 0.13671 0.12876
O8 -0.05140 0.14639 0.13292
O9 -0.01113 -0.31759 0.01685
O10 -0.01188 -0.25170 0.01499
O11 -0.00949 -0.23639 0.01338
O12 0.06481 0.15635 -0.13647
O13 0.11003 0.14606 -0.13907
O14 0.00949 0.23639 -0.01338
O15 0.01113 0.31759 -0.01685
O16 -0.06481 -0.15635 0.13647
O17 -0.11003 -0.14606 0.13907
O18 -0.06362 -0.14271 0.12980
Si1 0.00033 -0.01641 0.00062
Si2 -0.00033 0.01641 -0.00062
Ti1 0.00000 0.00000 0.00000
Re1 -0.07505 -0.00992 0.00025
Re2 -0.10535 -0.00452 0.00125
Re3 -0.10650 -0.01104 -0.00080
Re4 0.10650 0.01104 0.00080
Re5 0.07505 0.00992 -0.00025
Re6 0.10535 0.00452 -0.00125

strain yz -2%
stress -0.1067 -0.2547 -0.2242 -6.4484 0.0702 1.6735
O1 0.11003 -0.14606 -0.13907
O2 -0.04838 -0.13671 0.12876
O3 0.01188 -0.25170 -0.01499
O4 -0.06481 0.15635 0.13647
O5 -0.06362 0.14271 0.12980
O6 -0.11003 0.14606 0.13907
O7 0.06362 -0.14271 -0.12980
O8 0.06481 -0.15635 -0.13647
O9 -0.01113 0.31760 0.01686
O10 -0.01188 0.25170 0.01499
O11 -0.00949 0.23639 0.01338
O12 -0.05140 -0.14639 0.13292
O13 -0.09040 -0.14253 0.13698
O14 0.00949 -0.23639 -0.01338
O15 0.01113 -0.31760 -0.01686
O16 0.05140 0.14639 -0.13292
O17 0.09040 0.14253 -0.13698
O18 0.04838 0.13671 -0.12876
Si1 0.00033 0.01641 0.00062
Si2 -0.00033 -0.01641 -0.00062
Ti1 0.00000 0.00000 0.00000
Re1 0.07505 -0.00992 -0.00025
Re2 0.10650 -0.01104 0.00080
Re3 0.10535 -0.00452 -0.00125
Re4 -0.10535 0.00452 0.00125
Re5 -0.07505 0.00992 0.00025
Re6 -0.10650 0.01104 -0.00080

strain xz +2%
stress 1.4201 -1.7788 -0.2227 0.0000 6.3782 0.0000
O1 0.24872 -0.10069 0.06826
O2 0.19436 0.05676 0.06566
O3 0.11488 0.00000 -0.15279
O4 -0.20713 0.06078 -0.06729
O5 -0.19436 0.05676 -0.06566
O6 -0.24872 0.10069 -0.06826
O7 0.19436 -0.05676 0.06566
O8 0.20713 -0.06078 0.06729
O9 -0.07798 0.00000 0.15498
O10 -0.11488 0.00000 0.15279
O11 -0.10233 0.00000 0.14539
O12 0.20713 0.06078 0.06729
O13 0.24872 0.10069 0.06826
O14 0.10233 0.00000 -0.14539
O15 0.07798 0.00000 -0.15498
O16 -0.20713 -0.06078 -0.06729
O17 -0.24872 -0.10069 -0.06826
O18 -0.19436 -0.05676 -0.06566
Si1 -0.01674 0.00000 0.00063
Si2 0.01674 0.00000 -0.00063
Ti1 0.00000 0.00000 0.00000
Re1 0.00000 0.08497 0.00000
Re2 0.00269 0.11370 0.00106
Re3 -0.00269 0.11370 -0.00106
Re4 0.00269 -0.11370 0.00106
Re5 0.00000 -0.08497 0.00000
Re6 -0.00269 -0.11370 -0.00106

strain xz -2%
stress -1.9296 1.5656 -0.2258 0.0000 -6.5186 0.0000
O1 -0.27127 0.09918 -0.09144
O2 -0.21432 -0.05460 -0.08384
O3 -0.12025 0.00000 0.15806
O4 0.22975 -0.05480 0.08847
O5 0.21432 -0.05460 0.08384
O6 0.27127 -0.09918 0.09144
O7 -0.21432 0.05460 -0.08384
O8 -0.22975 0.05480 -0.08847
O9 0.09442 0.00000 -0.16345
O10 0.12025 0.00000 -0.15806
O11 0.11191 0.00000 -0.15295
O12 -0.22975 -0.05480 -0.08847
O13 -0.27127 -0.09918 -0.09144
O14 -0.11191 0.00000 0.15295
O15 -0.09442 0.00000 0.16345
O16 0.22975 0.05480 0.08847
O17 0.27127 0.09918 0.09144
O18 0.21432 0.05460 0.08384
Si1 0.01609 0.00000 0.00060
Si2 -0.01609 0.00000 -0.00060
Ti1 0.00000 0.00000 0.00000
Re1 0.00000 -0.06513 0.00000
Re2 -0.00384 -0.09815 0.00099
Re3 0.00384 -0.09815 -0.00099
Re4 -0.00384 0.09815 0.00099
Re5 0.00000 0.06513 0.00000
Re6 0.00384 0.09815 -0.00099

strain xy +2%
stress -0.1560 -0.1228 -0.0811 -1.6714 0.0164 4.3421
O1 0.01421 -0.17055 -0.12143
O2 0.04046 -0.14954 0.09477
O3 0.00177 -0.09611 -0.01014
O4 0.02359 0.14340 0.08438
O5 0.02933 0.14198 0.08942
O6 -0.01421 0.17055 0.12143
O7 -0.02933 -0.14198 -0.08942
O8 -0.02359 -0.14340 -0.08438
O9 -0.00356 0.19135 0.00861
O10 -0.00177 0.09611 0.01014
O11 0.00078 0.08532 0.01010
O12 0.03254 -0.14611 0.08956
O13 -0.00914 -0.17188 0.12778
O14 -0.00078 -0.08532 -0.01010
O15 0.00356 -0.19135 -0.00861
O16 -0.03254 0.14611 -0.08956
O17 0.00914 0.17188 -0.12778
O18 -0.04046 0.14954 -0.09477
Si1 -0.00011 -0.00690 -0.00023
Si2 0.00011 0.00690 0.00023
Ti1 0.00000 0.00000 0.00000
Re1 -0.11191 -0.01253 0.00019
Re2 -0.10892 -0.03736 0.00365
Re3 -0.10771 0.01191 -0.00329
Re4 0.10771 -0.01191 0.00329
Re5 0.11191 0.01253 -0.00019
Re6 0.10892 0.03736 -0.00365

strain xy -2%
stress -0.1560 -0.1228 -0.0811 1.6714 0.0164 -4.3421
O1 -0.00914 0.17188 0.12778
O2 -0.02933 0.14198 -0.08942
O3 0.00177 0.09611 -0.01014
O4 -0.03254 -0.14611 -0.08956
O5 -0.04046 -0.14953 -0.09477
O6 0.00914 -0.17188 -0.12778
O7 0.04046 0.14953 0.09477
O8 0.03254 0.14611 0.08956
O9 -0.00356 -0.19134 0.00860
O10 -0.00177 -0.09611 0.01014
O11 0.00078 -0.08532 0.01010
O12 -0.02359 0.14340 -0.08438
O13 0.01421 0.17055 -0.12143
O14 -0.00078 0.08532 -0.01010
O15 0.00356 0.19134 -0.00860
O16 0.02359 -0.14340 0.08438
O17 -0.01421 -0.17055 0.12143
O18 0.02933 -0.14198 0.08942
Si1 -0.00011 0.00690 -0.00024
Si2 0.00011 -0.00690 0.00024
Ti1 0.00000 0.00000 0.00000
Re1 0.11191 -0.01253 -0.00019
Re2 0.10771 0.01191 0.00329
Re3 0.10892 -0.03735 -0.00366
Re4 -0.10892 0.03735 0.00366
Re5 -0.11191 0.01253 0.00019
Re6 -0.10771 -0.01191 -0.00329
```

## The squeezed cell

Its vectors, as rows in Å, are:

```
 4.5956   0.0000   0.0000
-2.2978   3.9799   0.0000
 0.0000   0.0000  13.8647
```

It returned this stress in GPa, positive in tension:

```
-3.9647   0.0000   0.0000
 0.0000  -3.9647   0.0000
 0.0000   0.0000  -3.9609
```

So its pressure is +3.9561 GPa from the relaxed cell's 0.0074, at a volume -1.20% from it. The largest force left on an atom is 4.1 meV/Å. Its displaced cells returned these forces in eV/Å, with the shifts in Å:

```
at rest
O1 0.00112 0.00193 0.00255
O2 0.00182 -0.00316 0.00186
O3 -0.00166 0.00000 0.00118
O4 -0.00083 -0.00144 -0.00118
O5 -0.00182 -0.00316 -0.00186
O6 -0.00112 -0.00193 -0.00255
O7 0.00182 0.00316 0.00186
O8 0.00083 0.00144 0.00118
O9 0.00223 0.00000 -0.00255
O10 0.00166 0.00000 -0.00118
O11 0.00365 0.00000 -0.00186
O12 0.00083 -0.00144 0.00118
O13 0.00112 -0.00193 0.00255
O14 -0.00365 0.00000 0.00186
O15 -0.00223 0.00000 0.00255
O16 -0.00083 0.00144 -0.00118
O17 -0.00112 0.00193 -0.00255
O18 -0.00182 0.00316 -0.00186
Si1 0.00000 0.00000 0.00036
Si2 0.00000 0.00000 -0.00036
Ti1 0.00000 0.00000 0.00000
Re1 0.00000 0.00000 0.00000
Re2 0.00000 0.00000 0.00286
Re3 0.00000 0.00000 -0.00286
Re4 0.00000 0.00000 0.00286
Re5 0.00000 0.00000 0.00000
Re6 0.00000 0.00000 -0.00286

O1 moved by 0.01500 0.00000 0.00000
O1 -0.24730 -0.02799 -0.09044
O2 0.00321 -0.00486 0.00429
O3 -0.00255 -0.00014 0.00313
O4 -0.00023 -0.00068 0.00082
O5 0.00777 -0.00775 0.00230
O6 0.01318 0.00416 0.00461
O7 0.00262 0.00411 0.00379
O8 0.00299 0.00199 0.00450
O9 0.00342 -0.00215 -0.01067
O10 0.00087 -0.00003 0.00056
O11 0.00293 -0.00892 -0.00736
O12 0.00161 -0.00205 0.00244
O13 0.01920 0.00286 -0.00499
O14 -0.00415 -0.00009 0.00322
O15 0.03876 0.00853 -0.00582
O16 -0.00026 0.00069 0.00077
O17 0.00636 0.00041 0.01049
O18 0.02213 -0.01103 0.01053
Si1 -0.00201 0.00492 -0.00677
Si2 -0.00030 0.00022 -0.00661
Ti1 0.00430 0.02155 0.03033
Re1 -0.00048 -0.00002 -0.00242
Re2 -0.00353 -0.00030 0.00228
Re3 0.09162 0.03084 0.06268
Re4 -0.00231 0.00444 -0.00183
Re5 0.00012 -0.00023 -0.00268
Re6 0.04201 -0.01848 -0.00715

O1 moved by -0.01500 0.00000 0.00000
O1 0.24218 0.03116 0.08815
O2 0.00044 -0.00146 -0.00060
O3 -0.00076 0.00014 -0.00079
O4 -0.00144 -0.00221 -0.00322
O5 -0.01129 0.00122 -0.00607
O6 -0.01547 -0.00771 -0.00930
O7 0.00103 0.00220 -0.00009
O8 -0.00131 0.00086 -0.00215
O9 0.00116 0.00208 0.00531
O10 0.00246 0.00002 -0.00295
O11 0.00448 0.00885 0.00338
O12 0.00006 -0.00080 -0.00011
O13 -0.01726 -0.00572 0.01026
O14 -0.00317 0.00010 0.00047
O15 -0.04397 -0.00960 0.01150
O16 -0.00142 0.00220 -0.00317
O17 -0.00871 0.00356 -0.01594
O18 -0.02565 0.01714 -0.01381
Si1 0.00192 -0.00494 0.00760
Si2 0.00030 -0.00022 0.00597
Ti1 -0.00299 -0.02218 -0.03075
Re1 0.00048 0.00002 0.00246
Re2 0.00369 0.00022 0.00347
Re3 -0.08467 -0.03058 -0.06246
Re4 0.00219 -0.00433 0.00761
Re5 -0.00012 0.00023 0.00272
Re6 -0.04215 0.01975 0.00252

O1 moved by 0.00000 0.00000 0.01500
O1 -0.08920 -0.15450 -0.30520
O2 0.00334 -0.00508 0.00709
O3 -0.00409 0.00010 0.00643
O4 0.00049 0.00085 0.00464
O5 0.00239 0.00413 0.01282
O6 0.00576 0.00998 0.02687
O7 0.00375 0.00649 0.00801
O8 0.00239 0.00414 0.00825
O9 -0.00285 0.01212 0.00848
O10 -0.00086 0.00010 0.00420
O11 -0.00299 0.00891 0.00438
O12 0.00213 -0.00349 0.00643
O13 -0.00623 0.01241 -0.03811
O14 -0.00607 0.00035 0.00709
O15 0.01386 0.00081 -0.03811
O16 0.00052 -0.00069 0.00420
O17 0.01192 0.00359 0.00848
O18 0.00921 0.00186 0.00438
Si1 0.00244 0.00422 -0.02001
Si2 -0.00018 -0.00032 -0.01865
Ti1 0.00313 0.00543 0.05492
Re1 -0.00051 0.00007 -0.00776
Re2 0.00123 -0.00336 -0.00817
Re3 0.06184 0.02623 0.13765
Re4 -0.00352 -0.00062 -0.00817
Re5 0.00032 -0.00041 -0.00776
Re6 -0.00820 0.06667 0.13765

O1 moved by 0.00000 0.00000 -0.01500
O1 0.08935 0.15476 0.30327
O2 0.00027 -0.00120 -0.00349
O3 0.00082 -0.00011 -0.00417
O4 -0.00218 -0.00377 -0.00713
O5 -0.00601 -0.01042 -0.01644
O6 -0.00815 -0.01412 -0.03255
O7 -0.00013 -0.00023 -0.00441
O8 -0.00075 -0.00130 -0.00596
O9 0.00760 -0.01237 -0.01401
O10 0.00423 -0.00011 -0.00668
O11 0.01047 -0.00908 -0.00768
O12 -0.00050 0.00066 -0.00417
O13 0.00901 -0.01638 0.04362
O14 -0.00118 -0.00036 -0.00349
O15 -0.01869 -0.00038 0.04362
O16 -0.00221 0.00361 -0.00668
O17 -0.01451 0.00040 -0.01401
O18 -0.01310 0.00453 -0.00768
Si1 -0.00242 -0.00419 0.02114
Si2 0.00018 0.00032 0.01831
Ti1 -0.00460 -0.00797 -0.05744
Re1 0.00050 -0.00006 0.00790
Re2 -0.00116 0.00333 0.01401
Re3 -0.05508 -0.02595 -0.13889
Re4 0.00346 0.00066 0.01401
Re5 -0.00030 0.00040 0.00790
Re6 0.00507 -0.06067 -0.13889

O2 moved by 0.01500 0.00000 0.00000
O1 0.00252 0.00294 0.00411
O2 -0.31132 0.03157 -0.10533
O3 -0.00229 0.00014 0.00284
O4 0.02120 0.00093 0.03267
O5 -0.00133 -0.00243 0.00001
O6 0.02294 0.00350 0.00886
O7 0.00496 0.00274 -0.00085
O8 0.00159 0.00225 0.00289
O9 -0.00610 0.00459 -0.00715
O10 0.00556 0.00830 -0.01795
O11 0.00281 0.00005 -0.00011
O12 0.00273 -0.00206 0.00322
O13 0.00193 -0.00291 0.00453
O14 0.05623 -0.03258 -0.00907
O15 -0.00337 -0.00027 0.00349
O16 -0.00101 -0.00237 -0.00486
O17 0.00848 0.00649 0.00165
O18 -0.00123 0.00235 0.00005
Si1 -0.00003 0.00025 -0.00566
Si2 0.04338 -0.01934 0.02654
Ti1 -0.00179 -0.00163 -0.00456
Re1 0.00198 -0.00567 -0.00391
Re2 0.05283 0.02545 0.01215
Re3 -0.00031 0.00037 -0.00508
Re4 0.10645 -0.02545 0.06775
Re5 -0.00681 0.00268 -0.00147
Re6 -0.00001 0.00012 -0.00476

O2 moved by -0.01500 0.00000 0.00000
O1 -0.00025 0.00097 0.00104
O2 0.30914 -0.03838 0.10311
O3 -0.00107 -0.00013 -0.00041
O4 -0.02279 -0.00379 -0.03543
O5 -0.00230 -0.00384 -0.00365
O6 -0.02484 -0.00721 -0.01345
O7 -0.00182 0.00221 0.00429
O8 0.00008 0.00067 -0.00044
O9 0.01057 -0.00445 0.00170
O10 -0.00247 -0.00850 0.01571
O11 0.00445 -0.00005 -0.00352
O12 -0.00103 -0.00088 -0.00076
O13 0.00034 -0.00100 0.00064
O14 -0.06459 0.03381 0.01276
O15 -0.00115 0.00025 0.00166
O16 -0.00073 0.00526 0.00257
O17 -0.01058 -0.00248 -0.00676
O18 -0.00240 0.00394 -0.00369
Si1 0.00003 -0.00024 0.00611
Si2 -0.04348 0.02193 -0.02885
Ti1 0.00165 0.00166 0.00448
Re1 -0.00200 0.00571 0.00373
Re2 -0.05225 -0.02666 -0.00501
Re3 0.00031 -0.00036 -0.00073
Re4 -0.09965 0.02437 -0.05534
Re5 0.00681 -0.00266 0.00126
Re6 0.00000 -0.00012 -0.00105

O2 moved by 0.00000 0.00000 0.01500
O1 0.00356 0.00495 0.00786
O2 -0.10267 0.17782 -0.33816
O3 -0.00447 0.00035 0.00844
O4 0.03352 -0.00082 0.03321
O5 0.00001 -0.00013 0.00582
O6 0.01101 -0.00114 0.00369
O7 -0.00070 -0.01110 -0.03102
O8 0.00193 0.00405 0.00844
O9 -0.00451 -0.01010 0.00369
O10 -0.01605 -0.02943 0.03321
O11 0.00011 -0.00007 0.00582
O12 0.00392 -0.00680 0.00989
O13 0.00306 -0.00529 0.00876
O14 0.00996 -0.00494 -0.03102
O15 -0.00607 -0.00061 0.00786
O16 -0.00471 0.00816 0.01011
O17 0.00305 -0.00528 0.01211
O18 0.00004 -0.00008 0.00602
Si1 -0.00042 0.00072 -0.02508
Si2 0.01296 -0.02244 0.06515
Ti1 -0.00031 0.00053 -0.02149
Re1 0.00133 0.00354 -0.01197
Re2 -0.01161 -0.07540 0.13181
Re3 -0.00030 0.00018 -0.01149
Re4 0.07110 -0.02765 0.13181
Re5 -0.00373 0.00062 -0.01197
Re6 -0.00001 0.00035 -0.01149

O2 moved by 0.00000 0.00000 -0.01500
O1 -0.00133 -0.00105 -0.00272
O2 0.10571 -0.18310 0.33940
O3 0.00112 -0.00035 -0.00605
O4 -0.03604 -0.00216 -0.03651
O5 -0.00365 -0.00618 -0.00951
O6 -0.01333 -0.00280 -0.00836
O7 0.00444 0.01706 0.03457
O8 -0.00026 -0.00114 -0.00605
O9 0.00909 0.01014 -0.00836
O10 0.01989 0.03013 -0.03651
O11 0.00718 0.00007 -0.00951
O12 -0.00228 0.00396 -0.00755
O13 -0.00082 0.00142 -0.00366
O14 -0.01700 0.00469 0.03457
O15 0.00157 0.00063 -0.00272
O16 0.00318 -0.00550 -0.01274
O17 -0.00533 0.00922 -0.01716
O18 -0.00369 0.00639 -0.00972
Si1 0.00042 -0.00073 0.02574
Si2 -0.01589 0.02753 -0.06899
Ti1 0.00034 -0.00060 0.02157
Re1 -0.00129 -0.00358 0.01190
Re2 0.00938 0.07019 -0.12249
Re3 0.00032 -0.00019 0.00572
Re4 -0.06548 0.02697 -0.12249
Re5 0.00374 -0.00067 0.01190
Re6 0.00000 -0.00037 0.00572

O3 moved by -0.00750 0.01299 0.00000
O1 0.00146 0.00304 0.00389
O2 0.00226 -0.00377 0.00360
O3 0.17999 -0.25786 -0.10296
O4 -0.00268 0.02036 0.00705
O5 -0.01112 0.01692 0.03272
O6 -0.00074 -0.00104 -0.00116
O7 0.00201 0.00415 0.00298
O8 -0.00162 0.00452 -0.00306
O9 0.00125 0.00014 -0.00120
O10 0.00062 0.01193 0.00307
O11 0.00044 -0.00206 -0.00576
O12 -0.05287 0.03219 -0.00807
O13 0.00170 -0.00245 0.00372
O14 -0.00511 0.00135 0.00499
O15 -0.00384 0.00158 0.00416
O16 0.00814 -0.00150 -0.00357
O17 -0.00069 0.00126 -0.00136
O18 0.00341 0.01030 -0.01860
Si1 -0.03568 0.02942 0.02519
Si2 -0.00318 -0.00277 -0.00678
Ti1 0.00018 -0.00029 -0.00487
Re1 -0.07945 0.07967 0.06984
Re2 0.00020 -0.00041 0.00105
Re3 0.00561 -0.00471 -0.00428
Re4 0.00016 0.00026 0.00077
Re5 -0.00460 0.06079 0.00470
Re6 -0.00583 -0.00102 -0.00606

O3 moved by 0.00750 -0.01299 0.00000
O1 0.00080 0.00087 0.00125
O2 0.00141 -0.00258 0.00020
O3 -0.18072 0.25255 0.09921
O4 0.00109 -0.02286 -0.00890
O5 0.00745 -0.02316 -0.03683
O6 -0.00148 -0.00281 -0.00389
O7 0.00163 0.00219 0.00079
O8 0.00237 -0.00278 0.00514
O9 0.00318 -0.00014 -0.00386
O10 0.00273 -0.01171 -0.00539
O11 0.00690 0.00200 0.00213
O12 0.05607 -0.03531 0.01043
O13 0.00057 -0.00144 0.00144
O14 -0.00221 -0.00131 -0.00122
O15 -0.00071 -0.00158 0.00102
O16 -0.00970 0.00443 0.00094
O17 -0.00154 0.00259 -0.00371
O18 -0.00713 -0.00429 0.01500
Si1 0.03802 -0.02827 -0.02596
Si2 0.00324 0.00266 0.00587
Ti1 -0.00017 0.00029 0.00469
Re1 0.07495 -0.07421 -0.06307
Re2 -0.00020 0.00041 0.00462
Re3 -0.00560 0.00472 -0.00162
Re4 -0.00016 -0.00026 0.00489
Re5 0.00331 -0.06100 -0.00333
Re6 0.00588 0.00102 0.00018

O3 moved by 0.00000 0.00000 0.01500
O1 0.00308 0.00455 0.00786
O2 0.00345 -0.00600 0.00908
O3 0.20119 0.00000 -0.34664
O4 -0.00308 0.00643 0.00786
O5 -0.01848 0.02607 0.03256
O6 0.00063 0.00134 0.00288
O7 0.00345 0.00600 0.00908
O8 -0.00856 -0.00867 -0.03097
O9 -0.00179 0.00000 0.00332
O10 -0.00680 0.00000 0.01465
O11 0.01094 0.00000 0.00947
O12 -0.00856 0.00867 -0.03097
O13 0.00308 -0.00455 0.00786
O14 -0.00762 0.00000 0.01056
O15 -0.00886 0.00000 0.00964
O16 -0.00308 -0.00643 0.00786
O17 0.00063 -0.00134 0.00288
O18 -0.01848 -0.02607 0.03256
Si1 -0.02315 0.00000 0.06191
Si2 -0.00421 0.00000 -0.02601
Ti1 0.00116 0.00000 -0.02083
Re1 -0.05991 0.04451 0.13166
Re2 0.00017 -0.00048 -0.00574
Re3 0.00228 -0.00272 -0.01322
Re4 0.00017 0.00048 -0.00574
Re5 -0.05991 -0.04451 0.13166
Re6 0.00228 0.00272 -0.01322

O3 moved by 0.00000 0.00000 -0.01500
O1 -0.00084 -0.00066 -0.00274
O2 0.00020 -0.00028 -0.00540
O3 -0.20302 0.00000 0.34583
O4 0.00142 -0.00940 -0.00973
O5 0.01520 -0.03314 -0.03716
O6 -0.00288 -0.00523 -0.00801
O7 0.00020 0.00028 -0.00540
O8 0.00992 0.01146 0.03322
O9 0.00628 0.00000 -0.00845
O10 0.01012 0.00000 -0.01690
O11 -0.00393 0.00000 -0.01338
O12 0.00992 -0.01146 0.03322
O13 -0.00084 0.00066 -0.00274
O14 0.00033 0.00000 -0.00688
O15 0.00444 0.00000 -0.00457
O16 0.00142 0.00940 -0.00973
O17 -0.00288 0.00523 -0.00801
O18 0.01520 0.03314 -0.03716
Si1 0.02873 0.00000 -0.06437
Si2 0.00413 0.00000 0.02548
Ti1 -0.00116 0.00000 0.02087
Re1 0.05650 -0.04003 -0.12789
Re2 -0.00017 0.00046 0.01152
Re3 -0.00231 0.00271 0.00737
Re4 -0.00017 -0.00046 0.01152
Re5 0.05650 0.04003 -0.12789
Re6 -0.00231 -0.00271 0.00737

Si1 moved by 0.00472 0.00000 0.01424
O1 -0.00632 -0.00832 -0.01622
O2 -0.00379 0.00662 -0.02254
O3 -0.02728 0.00000 0.05286
O4 -0.00707 -0.01054 -0.02498
O5 0.03655 0.04584 0.06435
O6 -0.00722 -0.01228 -0.02023
O7 -0.00379 -0.00662 -0.02254
O8 0.04039 0.05209 0.06731
O9 0.01428 0.00000 -0.02006
O10 0.01569 0.00000 -0.02695
O11 -0.02381 0.00000 0.05304
O12 0.04039 -0.05209 0.06731
O13 -0.00632 0.00832 -0.01622
O14 0.00741 0.00000 -0.02215
O15 0.01348 0.00000 -0.01850
O16 -0.00707 0.01054 -0.02498
O17 -0.00722 0.01228 -0.02023
O18 0.03655 -0.04584 0.06435
Si1 -0.12634 0.00000 -0.52619
Si2 -0.00101 0.00000 0.07952
Ti1 -0.00047 0.00000 0.06652
Re1 0.00569 -0.01237 0.05628
Re2 0.00008 -0.00010 0.02953
Re3 0.00571 0.01196 0.04745
Re4 0.00008 0.00010 0.02953
Re5 0.00569 0.01237 0.05628
Re6 0.00571 -0.01196 0.04745

Si1 moved by -0.00472 0.00000 -0.01424
O1 0.00855 0.01219 0.02131
O2 0.00739 -0.01286 0.02593
O3 0.02340 0.00000 -0.05062
O4 0.00540 0.00765 0.02255
O5 -0.04341 -0.05834 -0.07201
O6 0.00490 0.00826 0.01495
O7 0.00739 0.01286 0.02593
O8 -0.03553 -0.04312 -0.06066
O9 -0.00964 0.00000 0.01478
O10 -0.01236 0.00000 0.02452
O11 0.03149 0.00000 -0.05608
O12 -0.03553 0.04312 -0.06066
O13 0.00855 -0.01219 0.02131
O14 -0.01462 0.00000 0.02553
O15 -0.01793 0.00000 0.02361
O16 0.00540 -0.00765 0.02255
O17 0.00490 -0.00826 0.01495
O18 -0.04341 0.05834 -0.07201
Si1 0.12653 0.00000 0.52652
Si2 0.00100 0.00000 -0.07946
Ti1 0.00048 0.00000 -0.06638
Re1 -0.00537 0.01233 -0.05603
Re2 -0.00008 0.00010 -0.02345
Re3 -0.00603 -0.01201 -0.05379
Re4 -0.00008 -0.00010 -0.02345
Re5 -0.00537 -0.01233 -0.05603
Re6 -0.00603 0.01201 -0.05379

Ti1 moved by 0.00472 0.00000 0.01424
O1 0.03260 0.06191 0.05895
O2 -0.00296 0.00369 -0.01871
O3 0.00729 0.00000 -0.01823
O4 -0.00548 -0.00931 -0.02114
O5 -0.00669 -0.01013 -0.02231
O6 0.02770 0.05235 0.05003
O7 -0.00296 -0.00369 -0.01871
O8 -0.00380 -0.00640 -0.01877
O9 -0.04181 0.00000 0.04820
O10 0.01063 0.00000 -0.02058
O11 0.01259 0.00000 -0.02196
O12 -0.00380 0.00640 -0.01877
O13 0.03260 -0.06191 0.05895
O14 0.00527 0.00000 -0.01844
O15 -0.04795 0.00000 0.05345
O16 -0.00548 0.00931 -0.02114
O17 0.02770 -0.05235 0.05003
O18 -0.00669 0.01013 -0.02231
Si1 -0.00047 0.00000 0.06667
Si2 -0.00048 0.00000 0.06612
Ti1 -0.06110 0.00000 -0.49496
Re1 0.00012 0.00001 0.02667
Re2 0.00805 0.01359 0.06048
Re3 0.00850 -0.01406 0.05466
Re4 0.00805 -0.01359 0.06048
Re5 0.00012 -0.00001 0.02667
Re6 0.00850 0.01406 0.05466
```
